# Thermal conductivity of the lattice: Na5SbO, polymorph S6

The nominal charges in Na5SbO are Na +1, Sb -3 and O -2.

Thermal conductivity of the lattice of polymorph S6, from three-phonon and isotope scattering in the learned potential (phono3py, relaxation times, with the terms between branches)
| T (K) | Mean over directions (W/(m K)) | Share from coherence between branches |
| --- | --- | --- |
| 100 | 3.03 | 4% |
| 200 | 1.56 | 14% |
| 300 | 1.14 | 22% |
| 600 | 0.735 | 40% |
| 900 | 0.598 | 51% |

At 300 K, in W/(m K)
| Mean | Error bar | Along a | Along b | Along c | Mean with 30 nm grains |
| --- | --- | --- | --- | --- | --- |
| 1.14 | ±0.18 | 0.723 | 1.65 | 0.906 | 0.892 |

Sources of the error bar of S6, added in quadrature
| Source | Arithmetic | Change (W/(m K)) |
| --- | --- | --- |
| Mesh, carried on to an endless one | (1.140 − 1.087)/(∛(567/245) − 1) | 0.164 |
| Range of the constants | 1.160 − 1.087 | 0.073 |

Diffusivity κ/C and effusivity √(κC) of S6, from the mean conductivity and the harmonic heat capacity
| T (K) | κ (W/(m K)) | C (MJ/(m³ K)) | Diffusivity (mm²/s) | Effusivity (W √s/(m² K)) |
| --- | --- | --- | --- | --- |
| 100 | 3.03 | 1.19 | 2.54 | 1900 |
| 300 | 1.14 | 1.80 | 0.633 | 1430 |
| 600 | 0.735 | 1.90 | 0.387 | 1180 |

The modes of S6 at 300 K, with medians weighted by the heat carried as particles
| Median frequency (THz) | Speed (km/s) | Lifetime (ps) | Mean free path (nm) |
| --- | --- | --- | --- |
| 1.5 | 2.02 | 3.6 | 7.1 |

Anharmonicity of S6
| T (K) | Width ÷ frequency, capped at 100%, mean by heat capacity | Heat capacity in overdamped modes | Anharmonic share of the rms force |
| --- | --- | --- | --- |
| 100 | 1.5% | 0.0% | 24% |
| 300 | 5.2% | 0.0% | 32% |
| 600 | 10.5% | 0.0% | 53% |

Limits and warnings
The bar is the mean's alone, and covers the mesh and the range of the third-order constants, but those constants weren't tested against DFT for S6. It doesn't cover the harmonic supercell's size, four-phonon scattering, the shift of frequencies with temperature or defects, which may matter more.
In S6 53% of the rms force at 600 K isn't harmonic, so its values at that temperature and above are rough.
No separate long-range electric term is added to the phonons, so the splitting of longitudinal from transverse optical modes is missing at Γ and rough near it.
The values are for a perfect crystal, and assume that the phase survives at each temperature.

Wall time and hardware
The test of anharmonicity, the third-order constants and phono3py's three runs, in the learned potential, for S6 (14 atoms in the cell): 362 s on one H100 and 20 CPU cores, both shared with up to five other calculations.


The mesh misses the longest sound waves, which its part of the bar doesn't cover. In other structures that left the conductivity
  too low as a rule, most of all when cold.